# A search for the whole electrode reaction for F2-1: Si3Sn2Se9O

Its self-consistent runs, the preliminary ones and those for corrections included. Energies and band edges depend on the cutoff and k-points, and different programs and functionals share no zero
| Program | Functional | Cutoff (eV) | Cell | Å³/atom | k-points | Energy (eV) | Pressure (GPa) | Largest force (eV/Å) |
| --- | --- | --- | --- | --- | --- | --- | --- | --- |
| VASP | r2scan+rvv10 (spin) | 500 | Si3O6 | 12.652 | 13 | −88.07432 |  | 0.0494 |
| VASP | r2scan+rvv10 | 600 | Si3O6 | 12.206 | 7 | −88.09408 | −0.076 | 0.0245 |
| VASP | r2scan+rvv10 | 600 | Si3O6 | 12.206 | 27 | −88.09413 | −0.072 | 0.0242 |
| VASP | r2scan+rvv10 (spin) | 500 | Si4Se8 | 28.550 | 8 | −154.07810 |  | 0.0555 |
| VASP | r2scan+rvv10 | 600 | Si4Se8 | 26.765 | 6 | −154.13678 | 0.025 | 0.0063 |
| VASP | r2scan+rvv10 | 600 | Si4Se8 | 26.778 | 6 | −154.13682 | −0.002 | 0.0024 |
| VASP | r2scan+rvv10 | 600 | Si4Se8 | 26.778 | 24 | −154.15517 | 0.005 | 0.0137 |
| VASP | r2scan+rvv10 (spin) | 500 | Sn1Se2 | 27.707 | 12 | −53.91321 |  | 0.0283 |
| VASP | r2scan+rvv10 | 600 | Sn1Se2 | 26.732 | 9 | −53.85900 | −0.029 | 0.0007 |
| VASP | r2scan+rvv10 | 600 | Sn1Se2 | 26.574 | 12 | −53.92648 | −0.044 | 0.0051 |
| VASP | r2scan+rvv10 | 600 | Sn1Se2 | 26.574 | 38 | −53.95808 | −0.120 | 0.0317 |
| VASP | r2scan+rvv10 (spin) | 500 | Si2Se4 | 31.674 | 8 | −76.92326 |  | 0.0597 |
| VASP | r2scan+rvv10 | 600 | Si2Se4 | 28.003 | 8 | −76.99636 | 0.027 | 0.0018 |
| VASP | r2scan+rvv10 | 600 | Si2Se4 | 28.027 | 8 | −76.99661 | 0.007 | 0.0023 |
| VASP | r2scan+rvv10 | 600 | Si2Se4 | 28.027 | 27 | −76.99295 | 0.039 | 0.0080 |
| VASP | r2scan+rvv10 (spin) | 500 | Li2O1 | 7.961 | 16 | −19.90133 |  | 0.0000 |
| VASP | r2scan+rvv10 | 600 | Li2O1 | 7.968 | 10 | −19.90801 | 0.002 | 0.0000 |
| VASP | r2scan+rvv10 | 600 | Li2O1 | 7.968 | 35 | −19.90823 | 0.003 | 0.0000 |
| VASP | r2scan+rvv10 (spin) | 500 | Li2Se1 | 17.959 | 10 | −26.54861 |  | 0.0000 |
| VASP | r2scan+rvv10 | 600 | Li2Se1 | 17.710 | 8 | −26.54874 | −0.004 | 0.0000 |
| VASP | r2scan+rvv10 | 600 | Li2Se1 | 17.710 | 20 | −26.55889 | −0.231 | 0.0000 |
| VASP | r2scan+rvv10 (spin) | 500 | Li30Si8 | 15.609 | 3 | −200.65384 |  | 0.0386 |
| VASP | r2scan+rvv10 | 600 | Li30Si8 | 15.679 | 4 | −200.87439 | 0.052 | 0.0097 |
| VASP | r2scan+rvv10 | 600 | Li30Si8 | 15.679 | 10 | −200.82317 | −0.058 | 0.0156 |
| VASP | r2scan+rvv10 (spin) | 500 | Li30Sn8 | 18.597 | 3 | −331.44023 |  | 0.0499 |
| VASP | r2scan+rvv10 | 600 | Li30Sn8 | 18.608 | 4 | −331.71203 | 0.079 | 0.0054 |
| VASP | r2scan+rvv10 | 600 | Li30Sn8 | 18.608 | 8 | −331.67445 | −0.021 | 0.0121 |
| VASP | r2scan+rvv10 (spin) | 500 | Li26Si8 | 15.489 | 6 | −184.05592 |  | 0.1168 |
| VASP | r2scan+rvv10 | 600 | Li26Si8 | 15.525 | 8 | −184.28202 | 0.025 | 0.0226 |
| VASP | r2scan+rvv10 | 600 | Li26Si8 | 15.525 | 24 | −184.24967 | −0.074 | 0.0498 |
| VASP | r2scan+rvv10 (spin) | 500 | Li13Si5 | 14.375 | 7 | −101.19243 |  | 0.0582 |
| VASP | r2scan+rvv10 | 600 | Li13Si5 | 14.388 | 7 | −101.24287 | −0.031 | 0.0058 |
| VASP | r2scan+rvv10 | 600 | Li13Si5 | 14.388 | 27 | −101.35617 | −0.203 | 0.0351 |
| VASP | r2scan+rvv10 (spin) | 500 | Li14Sn4 | 17.565 | 8 | −161.37037 |  | 0.0787 |
| VASP | r2scan+rvv10 | 600 | Li14Sn4 | 17.584 | 11 | −161.52175 | 0.000 | 0.0248 |
| VASP | r2scan+rvv10 | 600 | Li14Sn4 | 17.584 | 33 | −161.52745 | −0.137 | 0.0595 |
